# A swap for S8: Bi3SbW3I32

Its self-consistent runs, the preliminary ones and those for corrections included. Energies and band edges depend on the cutoff and k-points, and different programs and functionals share no zero. A gap that is reported also takes in k-points off these meshes
| Program | Functional | Cutoff (eV) | Cell | Å³/atom | k-points | Energy (eV) | Band edges on its mesh (eV) | Pressure (GPa) | Largest force (eV/Å) |
| --- | --- | --- | --- | --- | --- | --- | --- | --- | --- |
| Our DFT code | r2scan+rvv10 | 500 | Bi3W3Sb1I32 | 41.312 | 6 | −315741.95300 | 5.1200 5.4255 | −0.107 | 0.0526 |
| Our DFT code | r2scan+rvv10 | 500 | Bi3W3Sb1I32 | 41.014 | 7 | −315741.96885 | 5.2362 5.5118 | 0.000 | 0.0026 |
| Our DFT code | r2scan+rvv10 | 500 | Bi3W3Sb1I32 | 41.014 | 20 | −315741.97103 | 5.2413 5.5117 | −0.001 | 0.0060 |
| Our DFT code | r2scan+rvv10 | 500 | Bi3W3Sb1I32 | 41.014 | 22 | −315741.97212 | 5.2411 5.5121 | −0.001 | 0.0056 |
| Our DFT code | r2scan+rvv10 | 500 | Sb2Bi6W6I64 | 41.014 | 3 | −631483.89489 | 5.2337 5.5236 | −0.000 | 0.0076 |
| Our DFT code | r2scan+rvv10 (spin) | 500 | Sb2Bi6W6I64 | 41.014 | 3 | −631483.89489 | 5.2337 5.5235 | −0.000 | 0.0076 |
| Our DFT code | r2scan+rvv10 | 500 | Bi6Sb2W6I64 | 41.014 | 3 | −631483.87735 | 5.2350 5.5279 | −0.009 | 0.0043 |
| Our DFT code | r2scan+rvv10 (spin) | 500 | Bi6Sb2W6I64 | 41.014 | 3 | −631483.87735 | 5.2350 5.5279 | −0.009 | 0.0043 |
| Our DFT code | r2scan+rvv10 | 500 | Bi6Sb2W6I64 | 41.014 | 3 | −631483.87586 | 5.2320 5.5212 | 0.006 | 0.0058 |
| Our DFT code | r2scan+rvv10 (spin) | 500 | Bi6Sb2W6I64 | 41.014 | 3 | −631483.87586 | 5.2320 5.5212 | 0.006 | 0.0058 |
| Our DFT code | r2scan+rvv10 | 500 | Bi3W3Sb1I32 | 41.014 | 20 | −315741.97007 | 5.2402 5.5150 | −0.000 | 0.0057 |
| Our DFT code | r2scan+rvv10 | 500 | Bi3W3Sb1I32 | 41.014 | 10 | −315741.97087 | 5.2413 5.6069 |  |  |
| Our DFT code | r2scan+rvv10 | 500 | Bi3W3Sb1I32 | 41.014 | 6 | −315741.96344 | 5.2362 5.5230 | 0.003 | 0.0221 |
| Our DFT code | r2scan+rvv10 | 500 | Sb2Bi6W6I64 | 41.014 | 10 | −631483.90724 | 5.2416 5.5161 | −0.003 | 0.0186 |
| Our DFT code | r2scan+rvv10 | 500 | Bi6Sb2W6I64 | 41.014 | 10 | −631483.88936 | 5.2386 5.5196 | −0.012 | 0.0157 |
| Our DFT code | r2scan+rvv10 | 500 | Bi6Sb2W6I64 | 41.014 | 10 | −631483.88841 | 5.2388 5.5146 | 0.003 | 0.0178 |
| Our DFT code | r2scan+rvv10 | 500 | Bi6W6Sb2I64 | 41.014 | 3 | −631483.92733 | 5.2382 5.5260 | 0.001 | 0.0077 |
| Our DFT code | r2scan+rvv10 | 500 | Bi6W6Sb2I64 | 41.014 | 10 | −631483.93959 | 5.2409 5.5175 | −0.002 | 0.0179 |
